# A swap for S1: Zn3BP3O12

Its self-consistent runs, the preliminary ones and those for corrections included. Energies and band edges depend on the cutoff and k-points, and different programs and functionals share no zero. A gap that is reported also takes in k-points off these meshes
| Program | Functional | Cutoff (eV) | Cell | Å³/atom | k-points | Energy (eV) | Band edges on its mesh (eV) | Pressure (GPa) | Largest force (eV/Å) |
| --- | --- | --- | --- | --- | --- | --- | --- | --- | --- |
| Our DFT code | r2scan+rvv10 | 500 | Zn6B2P6O24 | 11.126 | 11 | −38472.99098 | 4.3915 9.0787 | 0.071 | 0.1122 |
| Our DFT code | r2scan+rvv10 | 500 | Zn6B2P6O24 | 11.124 | 11 | −38472.99328 | 4.3944 9.0890 | 0.002 | 0.0066 |
| Our DFT code | r2scan+rvv10 | 500 | Zn6B2P6O24 | 11.124 | 33 | −38472.99327 | 4.3948 9.0890 | 0.003 | 0.0066 |
| Our DFT code | r2scan+rvv10 | 500 | Zn18B6P18O72 | 11.124 | 5 | −115416.68625 | 4.8516 8.9031 | 0.209 | 0.0168 |
| Our DFT code | r2scan+rvv10 (spin) | 500 | Zn18B6P18O72 | 11.124 | 5 | −115416.68625 | 4.8516 8.9031 | 0.209 | 0.0168 |
| Our DFT code | r2scan+rvv10 | 500 | Zn18B6P18O72 | 11.124 | 5 | −115416.55249 | 4.7136 8.9121 | 0.614 | 0.0126 |
| Our DFT code | r2scan+rvv10 (spin) | 500 | Zn18B6P18O72 | 11.124 | 5 | −115416.55249 | 4.7136 8.9121 | 0.614 | 0.0125 |
| Our DFT code | r2scan+rvv10 | 500 | Zn18B6P18O72 | 11.124 | 5 | −115416.10536 | 4.5865 9.0110 | −0.192 | 0.0222 |
| Our DFT code | r2scan+rvv10 (spin) | 500 | Zn18B6P18O72 | 11.124 | 5 | −115416.10536 | 4.5865 9.0110 | −0.192 | 0.0222 |
| Our DFT code | r2scan+rvv10 | 500 | Zn6B2P6O24 | 11.124 | 17 | −38472.99319 | 4.3948 9.0890 | 0.003 | 0.0066 |
| Our DFT code | r2scan+rvv10 | 500 | Zn6B2P6O24 | 11.124 | 11 | −38472.99328 | 4.3945 9.0890 |  |  |
| Our DFT code | r2scan+rvv10 | 500 | Zn6B2P6O24 | 11.124 | 10 | −38472.99322 | 4.3945 9.0890 | 0.003 | 0.0066 |
| Our DFT code | r2scan+rvv10 | 500 | Zn18B6P18O72 | 11.124 | 10 | −115416.68615 | 4.8517 8.9031 | 0.209 | 0.0168 |
| Our DFT code | r2scan+rvv10 | 500 | Zn18B6P18O72 | 11.124 | 10 | −115416.55240 | 4.7231 8.9121 | 0.614 | 0.0125 |
| Our DFT code | r2scan+rvv10 | 500 | Zn18B6P18O72 | 11.124 | 5 | −115418.97950 | 4.3944 9.0890 | 0.003 | 0.0068 |
